# Phonons of F1-1 in DFT: Cs5K5Rb6Tl5Au6Cl18F9

Calculated with VASP (r²SCAN+rVV10) and phonopy.

## The displacements

| Run | Atom | Displacement (Å) | Energy above the undisplaced cell (meV) | Restoring force over displacement (eV/Å²) | Electronic steps |
| --- | --- | --- | --- | --- | --- |
| 1 | F 1 | 0.0200 −0.0001 0.0001 | 0.44 | 1.922 | 17 |
| 2 | F 1 | 0.0000 0.0200 −0.0000 | 0.33 | 2.700 | 18 |
| 3 | F 1 | 0.0068 0.0087 0.0167 | 0.59 | 2.754 | 18 |
| 4 | F 2 | 0.0200 −0.0001 0.0001 | 0.53 | 2.116 | 21 |
| 5 | F 2 | 0.0000 0.0200 −0.0000 | 1.08 | 4.344 | 19 |
| 6 | F 2 | 0.0068 0.0087 0.0167 | 1.42 | 5.469 | 18 |
| 7 | F 3 | 0.0200 −0.0001 0.0001 | 0.53 | 2.298 | 16 |
| 8 | F 3 | 0.0000 0.0200 −0.0000 | 0.99 | 4.326 | 17 |
| 9 | F 3 | 0.0068 0.0087 0.0167 | 0.66 | 2.676 | 19 |
| 10 | F 4 | 0.0200 −0.0001 0.0001 | 0.97 | 3.373 | 25 |
| 11 | F 4 | 0.0000 0.0200 −0.0000 | 0.63 | 2.937 | 17 |
| 12 | F 4 | 0.0068 0.0087 0.0167 | 1.18 | 4.084 | 18 |
| 13 | F 5 | 0.0200 −0.0001 0.0001 | 0.52 | 1.832 | 18 |
| 14 | F 5 | 0.0000 0.0200 −0.0000 | 0.66 | 3.508 | 17 |
| 15 | F 5 | 0.0068 0.0087 0.0167 | 0.49 | 2.459 | 16 |
| 16 | F 6 | 0.0200 −0.0001 0.0001 | 0.10 | 2.151 | 21 |
| 17 | F 6 | 0.0000 0.0200 −0.0000 | 0.72 | 2.106 | 19 |
| 18 | F 6 | 0.0068 0.0087 0.0167 | 1.05 | 3.787 | 20 |
| 19 | F 7 | 0.0200 −0.0001 0.0001 | 0.54 | 2.377 | 18 |
| 20 | F 7 | 0.0000 0.0200 −0.0000 | 0.44 | 2.199 | 20 |
| 21 | F 7 | 0.0068 0.0087 0.0167 | 0.91 | 3.863 | 17 |
| 22 | F 8 | 0.0200 −0.0001 0.0001 | −0.12 | 1.329 | 17 |
| 23 | F 8 | 0.0000 0.0200 −0.0000 | 0.51 | 2.572 | 18 |
| 24 | F 8 | 0.0068 0.0087 0.0167 | 0.47 | 2.944 | 18 |
| 25 | F 9 | 0.0200 −0.0001 0.0001 | 1.03 | 3.807 | 17 |
| 26 | F 9 | 0.0000 0.0200 −0.0000 | 0.33 | 2.554 | 16 |
| 27 | F 9 | 0.0068 0.0087 0.0167 | 0.42 | 2.125 | 16 |
| 28 | Cl 10 | 0.0200 −0.0001 0.0001 | 0.45 | 2.264 | 16 |
| 29 | Cl 10 | 0.0000 0.0200 −0.0000 | 0.44 | 1.976 | 19 |
| 30 | Cl 10 | 0.0068 0.0087 0.0167 | 0.53 | 2.281 | 15 |
| 31 | Cl 11 | 0.0200 −0.0001 0.0001 | 1.13 | 4.790 | 18 |
| 32 | Cl 11 | 0.0000 0.0200 −0.0000 | 0.19 | 1.166 | 16 |
| 33 | Cl 11 | 0.0068 0.0087 0.0167 | 2.29 | 9.219 | 20 |
| 34 | Cl 12 | 0.0200 −0.0001 0.0001 | 0.31 | 1.511 | 17 |
| 35 | Cl 12 | 0.0000 0.0200 −0.0000 | 0.37 | 1.616 | 17 |
| 36 | Cl 12 | 0.0068 0.0087 0.0167 | 0.43 | 1.926 | 18 |
| 37 | Cl 13 | 0.0200 −0.0001 0.0001 | 0.19 | 1.388 | 17 |
| 38 | Cl 13 | 0.0000 0.0200 −0.0000 | 0.51 | 1.508 | 16 |
| 39 | Cl 13 | 0.0068 0.0087 0.0167 | 1.79 | 9.381 | 19 |
| 40 | Cl 14 | 0.0200 −0.0001 0.0001 | 0.78 | 4.752 | 16 |
| 41 | Cl 14 | 0.0000 0.0200 −0.0000 | 0.30 | 1.177 | 17 |
| 42 | Cl 14 | 0.0068 0.0087 0.0167 | 1.16 | 5.803 | 17 |
| 43 | Cl 15 | 0.0200 −0.0001 0.0001 | 0.30 | 1.751 | 17 |
| 44 | Cl 15 | 0.0000 0.0200 −0.0000 | 2.30 | 11.408 | 19 |
| 45 | Cl 15 | 0.0068 0.0087 0.0167 | 0.78 | 3.229 | 17 |
| 46 | Cl 16 | 0.0200 −0.0001 0.0001 | 0.45 | 1.967 | 17 |
| 47 | Cl 16 | 0.0000 0.0200 −0.0000 | 2.70 | 12.148 | 18 |
| 48 | Cl 16 | 0.0068 0.0087 0.0167 | 0.70 | 2.959 | 17 |
| 49 | Cl 17 | 0.0200 −0.0001 0.0001 | 0.36 | 2.133 | 27 |
| 50 | Cl 17 | 0.0000 0.0200 −0.0000 | 0.49 | 2.286 | 15 |
| 51 | Cl 17 | 0.0068 0.0087 0.0167 | 0.31 | 1.521 | 16 |
| 52 | Cl 18 | 0.0200 −0.0001 0.0001 | 0.43 | 2.016 | 20 |
| 53 | Cl 18 | 0.0000 0.0200 −0.0000 | 0.54 | 2.550 | 16 |
| 54 | Cl 18 | 0.0068 0.0087 0.0167 | 1.80 | 9.058 | 16 |
| 55 | Cl 19 | 0.0200 −0.0001 0.0001 | 1.13 | 5.513 | 17 |
| 56 | Cl 19 | 0.0000 0.0200 −0.0000 | 1.24 | 5.822 | 17 |
| 57 | Cl 19 | 0.0068 0.0087 0.0167 | 1.64 | 8.421 | 16 |
| 58 | Cl 20 | 0.0200 −0.0001 0.0001 | 0.21 | 1.851 | 16 |
| 59 | Cl 20 | 0.0000 0.0200 −0.0000 | 0.25 | 1.684 | 19 |
| 60 | Cl 20 | 0.0068 0.0087 0.0167 | 0.20 | 1.491 | 17 |
| 61 | Cl 21 | 0.0200 −0.0001 0.0001 | 0.86 | 4.782 | 17 |
| 62 | Cl 21 | 0.0000 0.0200 −0.0000 | 0.12 | 2.182 | 17 |
| 63 | Cl 21 | 0.0068 0.0087 0.0167 | 1.42 | 9.969 | 20 |
| 64 | Cl 22 | 0.0200 −0.0001 0.0001 | 0.52 | 1.956 | 16 |
| 65 | Cl 22 | 0.0000 0.0200 −0.0000 | 0.67 | 2.817 | 40 |
| 66 | Cl 22 | 0.0068 0.0087 0.0167 | 0.41 | 1.958 | 18 |
| 67 | Cl 23 | 0.0200 −0.0001 0.0001 | 0.79 | 5.153 | 17 |
| 68 | Cl 23 | 0.0000 0.0200 −0.0000 | 1.31 | 6.185 | 16 |
| 69 | Cl 23 | 0.0068 0.0087 0.0167 | 1.52 | 8.085 | 17 |
| 70 | Cl 24 | 0.0200 −0.0001 0.0001 | 0.68 | 3.833 | 16 |
| 71 | Cl 24 | 0.0000 0.0200 −0.0000 | 0.31 | 2.082 | 18 |
| 72 | Cl 24 | 0.0068 0.0087 0.0167 | 1.04 | 5.512 | 20 |
| 73 | Cl 25 | 0.0200 −0.0001 0.0001 | 1.54 | 8.607 | 16 |
| 74 | Cl 25 | 0.0000 0.0200 −0.0000 | 0.37 | 2.713 | 16 |
| 75 | Cl 25 | 0.0068 0.0087 0.0167 | 0.30 | 1.548 | 18 |
| 76 | Cl 26 | 0.0200 −0.0001 0.0001 | 0.38 | 1.968 | 16 |
| 77 | Cl 26 | 0.0000 0.0200 −0.0000 | 0.50 | 2.284 | 16 |
| 78 | Cl 26 | 0.0068 0.0087 0.0167 | 0.45 | 2.328 | 16 |
| 79 | Cl 27 | 0.0200 −0.0001 0.0001 | 2.18 | 9.587 | 16 |
| 80 | Cl 27 | 0.0000 0.0200 −0.0000 | 0.37 | 2.528 | 16 |
| 81 | Cl 27 | 0.0068 0.0087 0.0167 | 0.52 | 2.389 | 16 |
| 82 | K 28 | 0.0200 −0.0001 0.0001 | 0.72 | 3.097 | 34 |
| 83 | K 28 | 0.0000 0.0200 −0.0000 | 0.54 | 2.568 | 15 |
| 84 | K 28 | 0.0068 0.0087 0.0167 | 0.45 | 2.151 | 25 |
| 85 | K 29 | 0.0200 −0.0001 0.0001 | 0.58 | 2.981 | 15 |
| 86 | K 29 | 0.0000 0.0200 −0.0000 | 0.46 | 2.996 | 18 |
| 87 | K 29 | 0.0068 0.0087 0.0167 | 0.47 | 2.352 | 23 |
| 88 | K 30 | 0.0200 −0.0001 0.0001 | 0.63 | 2.827 | 18 |
| 89 | K 30 | 0.0000 0.0200 −0.0000 | 0.57 | 2.797 | 16 |
| 90 | K 30 | 0.0068 0.0087 0.0167 | 0.69 | 3.039 | 16 |
| 91 | K 31 | 0.0200 −0.0001 0.0001 | 0.36 | 1.069 | 26 |
| 92 | K 31 | 0.0000 0.0200 −0.0000 | 0.64 | 3.555 | 15 |
| 93 | K 31 | 0.0068 0.0087 0.0167 | 0.54 | 3.070 | 17 |
| 94 | K 32 | 0.0200 −0.0001 0.0001 | 0.54 | 2.857 | 16 |
| 95 | K 32 | 0.0000 0.0200 −0.0000 | 0.65 | 3.525 | 15 |
| 96 | K 32 | 0.0068 0.0087 0.0167 | 0.61 | 3.909 | 20 |
| 97 | Rb 33 | 0.0200 −0.0001 0.0001 | 0.46 | 2.384 | 15 |
| 98 | Rb 33 | 0.0000 0.0200 −0.0000 | 0.67 | 2.780 | 16 |
| 99 | Rb 33 | 0.0068 0.0087 0.0167 | 0.37 | 1.856 | 20 |
| 100 | Rb 34 | 0.0200 −0.0001 0.0001 | 0.57 | 2.679 | 17 |
| 101 | Rb 34 | 0.0000 0.0200 −0.0000 | 0.43 | 3.044 | 16 |
| 102 | Rb 34 | 0.0068 0.0087 0.0167 | 0.36 | 2.701 | 15 |
| 103 | Rb 35 | 0.0200 −0.0001 0.0001 | 0.72 | 2.456 | 22 |
| 104 | Rb 35 | 0.0000 0.0200 −0.0000 | 0.50 | 1.417 | 19 |
| 105 | Rb 35 | 0.0068 0.0087 0.0167 | 0.95 | 3.303 | 18 |
| 106 | Rb 36 | 0.0200 −0.0001 0.0001 | 0.43 | 1.723 | 18 |
| 107 | Rb 36 | 0.0000 0.0200 −0.0000 | 0.42 | 2.129 | 16 |
| 108 | Rb 36 | 0.0068 0.0087 0.0167 | 0.55 | 2.391 | 17 |
| 109 | Rb 37 | 0.0200 −0.0001 0.0001 | 0.41 | 3.184 | 16 |
| 110 | Rb 37 | 0.0000 0.0200 −0.0000 | 0.56 | 3.016 | 18 |
| 111 | Rb 37 | 0.0068 0.0087 0.0167 | 0.30 | 1.642 | 16 |
| 112 | Rb 38 | 0.0200 −0.0001 0.0001 | 0.70 | 2.403 | 17 |
| 113 | Rb 38 | 0.0000 0.0200 −0.0000 | 0.61 | 2.285 | 5 |
| 114 | Rb 38 | 0.0068 0.0087 0.0167 | 0.72 | 2.430 | 16 |
| 115 | Cs 39 | 0.0200 −0.0001 0.0001 | 0.40 | 2.034 | 16 |
| 116 | Cs 39 | 0.0000 0.0200 −0.0000 | 0.37 | 2.181 | 17 |
| 117 | Cs 39 | 0.0068 0.0087 0.0167 | 0.26 | 1.700 | 17 |
| 118 | Cs 40 | 0.0200 −0.0001 0.0001 | 0.64 | 2.601 | 20 |
| 119 | Cs 40 | 0.0000 0.0200 −0.0000 | 0.19 | 1.453 | 24 |
| 120 | Cs 40 | 0.0068 0.0087 0.0167 | 0.47 | 2.359 | 17 |
| 121 | Cs 41 | 0.0200 −0.0001 0.0001 | 0.31 | 1.399 | 15 |
| 122 | Cs 41 | 0.0000 0.0200 −0.0000 | 0.58 | 2.523 | 20 |
| 123 | Cs 41 | 0.0068 0.0087 0.0167 | 0.78 | 2.660 | 18 |
| 124 | Cs 42 | 0.0200 −0.0001 0.0001 | 0.50 | 2.126 | 17 |
| 125 | Cs 42 | 0.0000 0.0200 −0.0000 | 0.49 | 1.410 | 18 |
| 126 | Cs 42 | 0.0068 0.0087 0.0167 | 0.72 | 1.997 | 16 |
| 127 | Cs 43 | 0.0200 −0.0001 0.0001 | 0.30 | 1.821 | 16 |
| 128 | Cs 43 | 0.0000 0.0200 −0.0000 | 0.17 | 1.881 | 16 |
| 129 | Cs 43 | 0.0068 0.0087 0.0167 | 0.25 | 2.857 | 17 |
| 130 | Au 44 | 0.0200 −0.0001 0.0001 | 1.59 | 8.442 | 19 |
| 131 | Au 44 | 0.0000 0.0200 −0.0000 | 0.61 | 3.314 | 16 |
| 132 | Au 44 | 0.0068 0.0087 0.0167 | 3.41 | 17.055 | 15 |
| 133 | Au 45 | 0.0200 −0.0001 0.0001 | 0.32 | 2.010 | 18 |
| 134 | Au 45 | 0.0000 0.0200 −0.0000 | 0.33 | 2.490 | 18 |
| 135 | Au 45 | 0.0068 0.0087 0.0167 | 2.90 | 15.722 | 17 |
| 136 | Au 46 | 0.0200 −0.0001 0.0001 | 0.42 | 2.453 | 16 |
| 137 | Au 46 | 0.0000 0.0200 −0.0000 | 4.23 | 20.837 | 19 |
| 138 | Au 46 | 0.0068 0.0087 0.0167 | 1.03 | 5.129 | 15 |
| 139 | Au 47 | 0.0200 −0.0001 0.0001 | 1.80 | 9.452 | 16 |
| 140 | Au 47 | 0.0000 0.0200 −0.0000 | 1.81 | 10.302 | 16 |
| 141 | Au 47 | 0.0068 0.0087 0.0167 | 2.67 | 14.538 | 17 |
| 142 | Au 48 | 0.0200 −0.0001 0.0001 | 1.49 | 7.608 | 18 |
| 143 | Au 48 | 0.0000 0.0200 −0.0000 | 0.49 | 2.286 | 16 |
| 144 | Au 48 | 0.0068 0.0087 0.0167 | 1.80 | 8.824 | 17 |
| 145 | Au 49 | 0.0200 −0.0001 0.0001 | 2.98 | 15.458 | 19 |
| 146 | Au 49 | 0.0000 0.0200 −0.0000 | 1.25 | 4.979 | 15 |
| 147 | Au 49 | 0.0068 0.0087 0.0167 | 0.31 | 2.517 | 16 |
| 148 | Tl 50 | 0.0200 −0.0001 0.0001 | 0.42 | 1.467 | 16 |
| 149 | Tl 50 | 0.0000 0.0200 −0.0000 | 0.27 | 2.946 | 15 |
| 150 | Tl 50 | 0.0068 0.0087 0.0167 | 1.04 | 4.826 | 16 |
| 151 | Tl 51 | 0.0200 −0.0001 0.0001 | 0.54 | 2.683 | 17 |
| 152 | Tl 51 | 0.0000 0.0200 −0.0000 | 1.28 | 6.557 | 18 |
| 153 | Tl 51 | 0.0068 0.0087 0.0167 | 0.35 | 3.165 | 16 |
| 154 | Tl 52 | 0.0200 −0.0001 0.0001 | 0.53 | 1.617 | 14 |
| 155 | Tl 52 | 0.0000 0.0200 −0.0000 | 1.14 | 5.462 | 17 |
| 156 | Tl 52 | 0.0068 0.0087 0.0167 | 0.67 | 5.032 | 15 |
| 157 | Tl 53 | 0.0200 −0.0001 0.0001 | 0.73 | 5.868 | 16 |
| 158 | Tl 53 | 0.0000 0.0200 −0.0000 | 0.32 | 1.939 | 16 |
| 159 | Tl 53 | 0.0068 0.0087 0.0167 | 0.52 | 3.705 | 16 |
| 160 | Tl 54 | 0.0200 −0.0001 0.0001 | 0.47 | 2.259 | 14 |
| 161 | Tl 54 | 0.0000 0.0200 −0.0000 | 0.74 | 3.530 | 40 |
| 162 | Tl 54 | 0.0068 0.0087 0.0167 | 0.38 | 2.633 | 17 |
| 163 | F 1 | −0.0200 0.0001 −0.0001 | 0.33 | 1.881 | 16 |
| 164 | F 1 | −0.0000 −0.0200 0.0000 | 0.80 | 2.910 | 15 |
| 165 | F 1 | −0.0068 −0.0087 −0.0167 | 0.51 | 2.755 | 18 |
| 166 | F 2 | −0.0200 0.0001 −0.0001 | 0.30 | 2.071 | 17 |
| 167 | F 2 | −0.0000 −0.0200 0.0000 | 0.63 | 4.229 | 24 |
| 168 | F 2 | −0.0068 −0.0087 −0.0167 | 0.73 | 5.338 | 23 |
| 169 | F 3 | −0.0200 0.0001 −0.0001 | 0.40 | 2.337 | 16 |
| 170 | F 3 | −0.0000 −0.0200 0.0000 | 0.68 | 4.022 | 17 |
| 171 | F 3 | −0.0068 −0.0087 −0.0167 | 0.42 | 2.694 | 16 |
| 172 | F 4 | −0.0200 0.0001 −0.0001 | 0.36 | 3.436 | 16 |
| 173 | F 4 | −0.0000 −0.0200 0.0000 | 0.54 | 2.905 | 16 |
| 174 | F 4 | −0.0068 −0.0087 −0.0167 | 0.49 | 4.267 | 17 |
| 175 | F 5 | −0.0200 0.0001 −0.0001 | 0.21 | 1.845 | 16 |
| 176 | F 5 | −0.0000 −0.0200 0.0000 | 0.68 | 3.312 | 32 |
| 177 | F 5 | −0.0068 −0.0087 −0.0167 | 0.49 | 2.501 | 17 |
| 178 | F 6 | −0.0200 0.0001 −0.0001 | 0.74 | 2.079 | 16 |
| 179 | F 6 | −0.0000 −0.0200 0.0000 | 0.14 | 2.214 | 16 |
| 180 | F 6 | −0.0068 −0.0087 −0.0167 | 0.47 | 3.853 | 16 |
| 181 | F 7 | −0.0200 0.0001 −0.0001 | 0.43 | 2.454 | 16 |
| 182 | F 7 | −0.0000 −0.0200 0.0000 | 0.46 | 2.316 | 17 |
| 183 | F 7 | −0.0068 −0.0087 −0.0167 | 0.59 | 3.656 | 16 |
| 184 | F 8 | −0.0200 0.0001 −0.0001 | 0.65 | 1.330 | 21 |
| 185 | F 8 | −0.0000 −0.0200 0.0000 | 0.52 | 2.598 | 16 |
| 186 | F 8 | −0.0068 −0.0087 −0.0167 | 0.70 | 2.883 | 17 |
| 187 | F 9 | −0.0200 0.0001 −0.0001 | 0.47 | 3.738 | 16 |
| 188 | F 9 | −0.0000 −0.0200 0.0000 | 0.67 | 2.431 | 19 |
| 189 | F 9 | −0.0068 −0.0087 −0.0167 | 0.43 | 2.088 | 16 |
| 190 | Cl 10 | −0.0200 0.0001 −0.0001 | 0.46 | 2.267 | 17 |
| 191 | Cl 10 | −0.0000 −0.0200 0.0000 | 0.34 | 1.951 | 20 |
| 192 | Cl 10 | −0.0068 −0.0087 −0.0167 | 0.39 | 2.289 | 19 |
| 193 | Cl 11 | −0.0200 0.0001 −0.0001 | 0.82 | 4.947 | 18 |
| 194 | Cl 11 | −0.0000 −0.0200 0.0000 | 0.27 | 1.123 | 18 |
| 195 | Cl 11 | −0.0068 −0.0087 −0.0167 | 1.54 | 9.962 | 18 |
| 196 | Cl 12 | −0.0200 0.0001 −0.0001 | 0.31 | 1.534 | 18 |
| 197 | Cl 12 | −0.0000 −0.0200 0.0000 | 0.27 | 1.629 | 18 |
| 198 | Cl 12 | −0.0068 −0.0087 −0.0167 | 0.34 | 1.920 | 17 |
| 199 | Cl 13 | −0.0200 0.0001 −0.0001 | 0.35 | 1.332 | 17 |
| 200 | Cl 13 | −0.0000 −0.0200 0.0000 | 0.09 | 1.510 | 17 |
| 201 | Cl 13 | −0.0068 −0.0087 −0.0167 | 1.82 | 8.699 | 18 |
| 202 | Cl 14 | −0.0200 0.0001 −0.0001 | 1.15 | 4.872 | 20 |
| 203 | Cl 14 | −0.0000 −0.0200 0.0000 | 0.18 | 1.221 | 16 |
| 204 | Cl 14 | −0.0068 −0.0087 −0.0167 | 1.16 | 5.799 | 18 |
| 205 | Cl 15 | −0.0200 0.0001 −0.0001 | 0.40 | 1.796 | 17 |
| 206 | Cl 15 | −0.0000 −0.0200 0.0000 | 2.46 | 12.435 | 17 |
| 207 | Cl 15 | −0.0068 −0.0087 −0.0167 | 0.51 | 3.186 | 17 |
| 208 | Cl 16 | −0.0200 0.0001 −0.0001 | 0.33 | 1.943 | 16 |
| 209 | Cl 16 | −0.0000 −0.0200 0.0000 | 1.94 | 11.068 | 20 |
| 210 | Cl 16 | −0.0068 −0.0087 −0.0167 | 0.50 | 2.973 | 17 |
| 211 | Cl 17 | −0.0200 0.0001 −0.0001 | 0.51 | 2.177 | 16 |
| 212 | Cl 17 | −0.0000 −0.0200 0.0000 | 0.44 | 2.332 | 20 |
| 213 | Cl 17 | −0.0068 −0.0087 −0.0167 | 0.30 | 1.541 | 17 |
| 214 | Cl 18 | −0.0200 0.0001 −0.0001 | 0.39 | 2.063 | 16 |
| 215 | Cl 18 | −0.0000 −0.0200 0.0000 | 0.44 | 2.390 | 17 |
| 216 | Cl 18 | −0.0068 −0.0087 −0.0167 | 1.94 | 9.676 | 16 |
| 217 | Cl 19 | −0.0200 0.0001 −0.0001 | 1.04 | 5.341 | 17 |
| 218 | Cl 19 | −0.0000 −0.0200 0.0000 | 1.04 | 5.603 | 17 |
| 219 | Cl 19 | −0.0068 −0.0087 −0.0167 | 1.61 | 7.870 | 20 |
| 220 | Cl 20 | −0.0200 0.0001 −0.0001 | 0.52 | 1.834 | 18 |
| 221 | Cl 20 | −0.0000 −0.0200 0.0000 | 0.40 | 1.606 | 17 |
| 222 | Cl 20 | −0.0068 −0.0087 −0.0167 | 0.39 | 1.505 | 19 |
| 223 | Cl 21 | −0.0200 0.0001 −0.0001 | 1.02 | 4.612 | 17 |
| 224 | Cl 21 | −0.0000 −0.0200 0.0000 | 0.75 | 2.173 | 17 |
| 225 | Cl 21 | −0.0068 −0.0087 −0.0167 | 2.42 | 9.232 | 19 |
| 226 | Cl 22 | −0.0200 0.0001 −0.0001 | 0.26 | 1.969 | 18 |
| 227 | Cl 22 | −0.0000 −0.0200 0.0000 | 0.45 | 2.798 | 40 |
| 228 | Cl 22 | −0.0068 −0.0087 −0.0167 | 0.37 | 1.912 | 17 |
| 229 | Cl 23 | −0.0200 0.0001 −0.0001 | 1.30 | 5.294 | 17 |
| 230 | Cl 23 | −0.0000 −0.0200 0.0000 | 1.22 | 6.504 | 17 |
| 231 | Cl 23 | −0.0068 −0.0087 −0.0167 | 1.82 | 8.625 | 18 |
| 232 | Cl 24 | −0.0200 0.0001 −0.0001 | 0.86 | 3.855 | 18 |
| 233 | Cl 24 | −0.0000 −0.0200 0.0000 | 0.53 | 2.114 | 17 |
| 234 | Cl 24 | −0.0068 −0.0087 −0.0167 | 1.18 | 5.603 | 17 |
| 235 | Cl 25 | −0.0200 0.0001 −0.0001 | 2.01 | 9.126 | 18 |
| 236 | Cl 25 | −0.0000 −0.0200 0.0000 | 0.70 | 2.690 | 18 |
| 237 | Cl 25 | −0.0068 −0.0087 −0.0167 | 0.33 | 1.640 | 18 |
| 238 | Cl 26 | −0.0200 0.0001 −0.0001 | 0.41 | 1.941 | 18 |
| 239 | Cl 26 | −0.0000 −0.0200 0.0000 | 0.42 | 2.350 | 18 |
| 240 | Cl 26 | −0.0068 −0.0087 −0.0167 | 0.49 | 2.333 | 20 |
| 241 | Cl 27 | −0.0200 0.0001 −0.0001 | 1.51 | 8.928 | 19 |
| 242 | Cl 27 | −0.0000 −0.0200 0.0000 | 0.64 | 2.514 | 18 |
| 243 | Cl 27 | −0.0068 −0.0087 −0.0167 | 0.43 | 2.381 | 24 |
| 244 | K 28 | −0.0200 0.0001 −0.0001 | 0.53 | 3.135 | 16 |
| 245 | K 28 | −0.0000 −0.0200 0.0000 | 0.48 | 2.557 | 16 |
| 246 | K 28 | −0.0068 −0.0087 −0.0167 | 0.40 | 2.103 | 15 |
| 247 | K 29 | −0.0200 0.0001 −0.0001 | 0.62 | 3.037 | 17 |
| 248 | K 29 | −0.0000 −0.0200 0.0000 | 0.73 | 2.994 | 15 |
| 249 | K 29 | −0.0068 −0.0087 −0.0167 | 0.49 | 2.329 | 16 |
| 250 | K 30 | −0.0200 0.0001 −0.0001 | 0.48 | 2.768 | 16 |
| 251 | K 30 | −0.0000 −0.0200 0.0000 | 0.52 | 2.645 | 17 |
| 252 | K 30 | −0.0068 −0.0087 −0.0167 | 0.52 | 3.015 | 18 |
| 253 | K 31 | −0.0200 0.0001 −0.0001 | 0.08 | 1.128 | 16 |
| 254 | K 31 | −0.0000 −0.0200 0.0000 | 0.80 | 3.727 | 17 |
| 255 | K 31 | −0.0068 −0.0087 −0.0167 | 0.69 | 3.080 | 16 |
| 256 | K 32 | −0.0200 0.0001 −0.0001 | 0.62 | 2.869 | 19 |
| 257 | K 32 | −0.0000 −0.0200 0.0000 | 0.76 | 3.548 | 19 |
| 258 | K 32 | −0.0068 −0.0087 −0.0167 | 0.95 | 3.851 | 16 |
| 259 | Rb 33 | −0.0200 0.0001 −0.0001 | 0.47 | 2.389 | 43 |
| 260 | Rb 33 | −0.0000 −0.0200 0.0000 | 0.46 | 2.837 | 16 |
| 261 | Rb 33 | −0.0068 −0.0087 −0.0167 | 0.38 | 1.910 | 15 |
| 262 | Rb 34 | −0.0200 0.0001 −0.0001 | 0.48 | 2.576 | 19 |
| 263 | Rb 34 | −0.0000 −0.0200 0.0000 | 0.77 | 2.979 | 16 |
| 264 | Rb 34 | −0.0068 −0.0087 −0.0167 | 0.71 | 2.685 | 17 |
| 265 | Rb 35 | −0.0200 0.0001 −0.0001 | 0.26 | 2.439 | 16 |
| 266 | Rb 35 | −0.0000 −0.0200 0.0000 | 0.07 | 1.416 | 16 |
| 267 | Rb 35 | −0.0068 −0.0087 −0.0167 | 0.36 | 3.233 | 16 |
| 268 | Rb 36 | −0.0200 0.0001 −0.0001 | 0.25 | 1.624 | 16 |
| 269 | Rb 36 | −0.0000 −0.0200 0.0000 | 0.43 | 2.090 | 18 |
| 270 | Rb 36 | −0.0068 −0.0087 −0.0167 | 0.42 | 2.465 | 20 |
| 271 | Rb 37 | −0.0200 0.0001 −0.0001 | 0.86 | 3.163 | 19 |
| 272 | Rb 37 | −0.0000 −0.0200 0.0000 | 0.65 | 3.041 | 16 |
| 273 | Rb 37 | −0.0068 −0.0087 −0.0167 | 0.35 | 1.644 | 17 |
| 274 | Rb 38 | −0.0200 0.0001 −0.0001 | 0.27 | 2.434 | 16 |
| 275 | Rb 38 | −0.0000 −0.0200 0.0000 | 0.30 | 2.280 | 17 |
| 276 | Rb 38 | −0.0068 −0.0087 −0.0167 | 0.23 | 2.310 | 16 |
| 277 | Cs 39 | −0.0200 0.0001 −0.0001 | 0.43 | 2.052 | 16 |
| 278 | Cs 39 | −0.0000 −0.0200 0.0000 | 0.50 | 2.115 | 17 |
| 279 | Cs 39 | −0.0068 −0.0087 −0.0167 | 0.42 | 1.672 | 16 |
| 280 | Cs 40 | −0.0200 0.0001 −0.0001 | 0.36 | 2.579 | 15 |
| 281 | Cs 40 | −0.0000 −0.0200 0.0000 | 0.37 | 1.457 | 19 |
| 282 | Cs 40 | −0.0068 −0.0087 −0.0167 | 0.46 | 2.204 | 16 |
| 283 | Cs 41 | −0.0200 0.0001 −0.0001 | 0.25 | 1.454 | 15 |
| 284 | Cs 41 | −0.0000 −0.0200 0.0000 | 0.43 | 2.570 | 21 |
| 285 | Cs 41 | −0.0068 −0.0087 −0.0167 | 0.29 | 2.704 | 15 |
| 286 | Cs 42 | −0.0200 0.0001 −0.0001 | 0.35 | 2.114 | 17 |
| 287 | Cs 42 | −0.0000 −0.0200 0.0000 | 0.08 | 1.495 | 26 |
| 288 | Cs 42 | −0.0068 −0.0087 −0.0167 | 0.09 | 2.015 | 19 |
| 289 | Cs 43 | −0.0200 0.0001 −0.0001 | 0.42 | 1.776 | 18 |
| 290 | Cs 43 | −0.0000 −0.0200 0.0000 | 0.57 | 1.830 | 16 |
| 291 | Cs 43 | −0.0068 −0.0087 −0.0167 | 0.89 | 2.820 | 17 |
| 292 | Au 44 | −0.0200 0.0001 −0.0001 | 1.79 | 8.474 | 16 |
| 293 | Au 44 | −0.0000 −0.0200 0.0000 | 0.71 | 3.406 | 15 |
| 294 | Au 44 | −0.0068 −0.0087 −0.0167 | 3.32 | 16.937 | 16 |
| 295 | Au 45 | −0.0200 0.0001 −0.0001 | 0.47 | 2.051 | 16 |
| 296 | Au 45 | −0.0000 −0.0200 0.0000 | 0.70 | 2.575 | 16 |
| 297 | Au 45 | −0.0068 −0.0087 −0.0167 | 3.40 | 15.772 | 17 |
| 298 | Au 46 | −0.0200 0.0001 −0.0001 | 0.55 | 2.397 | 19 |
| 299 | Au 46 | −0.0000 −0.0200 0.0000 | 4.07 | 20.745 | 16 |
| 300 | Au 46 | −0.0068 −0.0087 −0.0167 | 1.02 | 5.072 | 16 |
| 301 | Au 47 | −0.0200 0.0001 −0.0001 | 2.00 | 9.533 | 16 |
| 302 | Au 47 | −0.0000 −0.0200 0.0000 | 2.29 | 10.182 | 17 |
| 303 | Au 47 | −0.0068 −0.0087 −0.0167 | 3.11 | 14.393 | 16 |
| 304 | Au 48 | −0.0200 0.0001 −0.0001 | 1.55 | 7.612 | 17 |
| 305 | Au 48 | −0.0000 −0.0200 0.0000 | 0.41 | 2.214 | 16 |
| 306 | Au 48 | −0.0068 −0.0087 −0.0167 | 1.72 | 8.747 | 19 |
| 307 | Au 49 | −0.0200 0.0001 −0.0001 | 3.25 | 15.625 | 15 |
| 308 | Au 49 | −0.0000 −0.0200 0.0000 | 0.74 | 4.952 | 20 |
| 309 | Au 49 | −0.0068 −0.0087 −0.0167 | 0.65 | 2.424 | 17 |
| 310 | Tl 50 | −0.0200 0.0001 −0.0001 | 0.14 | 1.369 | 16 |
| 311 | Tl 50 | −0.0000 −0.0200 0.0000 | 0.92 | 3.078 | 15 |
| 312 | Tl 50 | −0.0068 −0.0087 −0.0167 | 0.97 | 5.224 | 17 |
| 313 | Tl 51 | −0.0200 0.0001 −0.0001 | 0.53 | 2.630 | 16 |
| 314 | Tl 51 | −0.0000 −0.0200 0.0000 | 1.41 | 6.896 | 16 |
| 315 | Tl 51 | −0.0068 −0.0087 −0.0167 | 0.96 | 3.258 | 19 |
| 316 | Tl 52 | −0.0200 0.0001 −0.0001 | 0.12 | 1.536 | 17 |
| 317 | Tl 52 | −0.0000 −0.0200 0.0000 | 1.00 | 5.214 | 17 |
| 318 | Tl 52 | −0.0068 −0.0087 −0.0167 | 1.28 | 4.682 | 16 |
| 319 | Tl 53 | −0.0200 0.0001 −0.0001 | 1.69 | 6.217 | 20 |
| 320 | Tl 53 | −0.0000 −0.0200 0.0000 | 0.48 | 2.060 | 14 |
| 321 | Tl 53 | −0.0068 −0.0087 −0.0167 | 1.01 | 3.943 | 19 |
| 322 | Tl 54 | −0.0200 0.0001 −0.0001 | 0.43 | 2.285 | 14 |
| 323 | Tl 54 | −0.0000 −0.0200 0.0000 | 0.70 | 3.608 | 40 |
| 324 | Tl 54 | −0.0068 −0.0087 −0.0167 | 0.66 | 2.562 | 16 |

## The run that the report quotes

```
DAV:  13    -0.105509463907E+04    0.17500E-03   -0.49310E-04  1024   0.102E-01    0.240E-01
DAV:  14    -0.105509465185E+04   -0.12779E-04   -0.25197E-04  1184   0.621E-02    0.113E-01
DAV:  15    -0.105509465527E+04   -0.34190E-05   -0.34292E-05  1080   0.248E-02    0.106E-01
DAV:  16    -0.105509465339E+04    0.18804E-05   -0.60624E-06   592   0.154E-02    0.895E-02
DAV:  17    -0.105509465250E+04    0.89063E-06   -0.35162E-05  1032   0.318E-02    0.597E-02
DAV:  18    -0.105509465601E+04   -0.35096E-05   -0.20148E-05   896   0.153E-02    0.648E-02
DAV:  19    -0.105509465559E+04    0.41840E-06   -0.14231E-06   440   0.844E-03
   1 F= -.10550947E+04 E0= -.10550947E+04  d E =-.361980E-18
```

```
  FREE ENERGIE OF THE ION-ELECTRON SYSTEM (eV)
  ---------------------------------------------------
  free  energy   TOTEN  =     -1055.09465559 eV

  energy  without entropy=    -1055.09465559  energy(sigma->0) =    -1055.09465559
 POSITION                                       TOTAL-FORCE (eV/Angst)
 -----------------------------------------------------------------------------------
     12.31582     10.50027      2.24137        -0.003088      0.008324     -0.006784
      7.85293     10.21491      6.96650        -0.005226     -0.008853     -0.009923
      5.31220      1.52513      0.51183        -0.001570     -0.003972     -0.004061
     11.23097      9.78469      5.23483        -0.017307     -0.003940     -0.014606
      5.19632     10.82782      2.98204        -0.008126      0.000117      0.001959
     10.27476      8.06281      8.60337         0.017738     -0.014427     -0.016423
     10.42437      4.95505      2.60128        -0.001682      0.000827     -0.008706
      8.35464      8.95620      3.91962         0.021460     -0.000556     -0.000762
     10.02334      5.84108      5.54842        -0.014122      0.008550      0.000484
      6.60505      6.47397      6.23143        -0.000081     -0.002387     -0.004124
      5.99977     15.53382      9.06258        -0.008714      0.001420     -0.023343
     11.01034     14.42822      4.94208         0.000145     -0.001100     -0.000718
     10.64861     11.96058      8.08621         0.004463     -0.010368      0.007264
     13.09462      9.36217     10.40775         0.009596     -0.002735     -0.001935
      2.42027      5.98781      1.57711        -0.001712      0.220624     -0.020421
      2.31990      1.42789      1.89141         0.007339      0.177685     -0.011401
      2.69025      8.57144      4.58683         0.003178     -0.003042     -0.001660
      5.91443      7.07699      1.82446        -0.002931     -0.002528      0.003269
     13.99519      5.80172      7.76870        -0.001780     -0.005035      0.003865
     10.07877     16.18756      9.69292         0.008300      0.003293      0.000228
      3.33535     15.12803      5.33998         0.005041      0.015768      0.022975
      9.76663      8.91247      0.26518        -0.006812     -0.007396      0.003867
      5.29178      8.91862      9.47033         0.012357     -0.002787      0.005156
      6.43186      3.73409      3.57902         0.003907      0.005538     -0.000626
      6.71485     13.08790      5.78419         0.009729      0.008830     -0.006944
      8.60269     12.58005      1.84568         0.000820     -0.001996      0.001743
     14.48293     11.67913      7.91517        -0.014219      0.007246      0.000134
     11.65916      6.35276      9.93526        -0.005318     -0.001657      0.001977
      7.24859      9.86480      1.75828         0.001138      0.007630     -0.003596
      8.43699      6.37468      3.56254        -0.003446     -0.001592     -0.002163
      5.46393     13.30496      2.88025        -0.010236      0.003880      0.004474
      9.24290      8.21517      6.28061         0.002087      0.002368      0.008223
      4.02204      5.71694      4.56765         0.002306     -0.005975      0.007208
     10.77149      2.39697      1.79889         0.004561      0.007829      0.007090
     12.58620      8.96517      7.32556        -0.011215     -0.010662     -0.007153
     11.06506      6.00489      0.21855        -0.007251      0.000278     -0.004541
      9.25508     11.46615      4.83266         0.012092      0.003024     -0.004817
      5.84780      9.47093      5.22910        -0.011374     -0.006918     -0.005666
      8.46992      3.57205      6.52574         0.001279      0.003095      0.003167
      3.38337      9.46248      1.33234        -0.006041      0.007807      0.000668
     13.33735     11.83996      4.60674        -0.000725     -0.000321     -0.014878
     12.64982     14.79616      8.00008        -0.002892     -0.010288     -0.012715
      7.66797      6.23793      9.43587         0.002022      0.010654      0.016848
      4.64211     15.37940      7.21749         0.004467      0.002376     -0.007981
     10.49355     12.31837     10.34806         0.004202      0.008874      0.008649
      2.47014      3.72570      1.71196        -0.007771     -0.420908      0.025078
      3.89087      7.34126      8.58679         0.004204      0.013016      0.004358
      7.46257      3.74466      1.55294         0.001692     -0.002011     -0.001945
      4.81449     12.44819      6.90908         0.005770     -0.011898      0.012891
      7.39275     11.65721      8.66392        -0.006362      0.014403     -0.012442
      9.43400      9.34527     10.45250         0.002563     -0.003112      0.016574
     11.48611      8.46470      3.27131        -0.012198      0.000177      0.026267
     11.90650      4.90837      4.48706         0.020432      0.002373      0.005663
     11.13686     11.39412      0.30189        -0.000687      0.000458      0.010252
 -----------------------------------------------------------------------------------
    total drift:                                0.001910      0.003239     -0.001127
```

## Frequencies at the wave vectors that the supercell holds, in THz

Further known sources of error: the phonons' missing dipole–dipole term.
